# A swap for F1-1: Ca3Sc2P4O16

Its self-consistent runs, the preliminary ones and those for corrections included. Energies and band edges depend on the cutoff and k-points, and different programs and functionals share no zero. A gap that is reported also takes in k-points off these meshes
| Program | Functional | Cutoff (eV) | Cell | Å³/atom | k-points | Energy (eV) | Band edges on its mesh (eV) | Pressure (GPa) | Largest force (eV/Å) |
| --- | --- | --- | --- | --- | --- | --- | --- | --- | --- |
| Our DFT code | r2scan+rvv10 | 500 | Ca6Sc4P8O32 | 12.621 | 10 | −43813.46062 | 4.8221 9.8444 | 0.367 | 0.0833 |
| Our DFT code | r2scan+rvv10 | 500 | Ca6Sc4P8O32 | 12.652 | 10 | −43813.46331 | 4.7976 9.8085 | −0.000 | 0.0037 |
| Our DFT code | r2scan+rvv10 | 500 | Ca6Sc4P8O32 | 12.652 | 38 | −43813.46349 | 4.7984 9.8081 | −0.000 | 0.0038 |
| Our DFT code | r2scan+rvv10 | 500 | Ca12Sc8P16O64 | 12.652 | 4 | −87626.40844 | 5.0977 9.7047 | 0.264 | 0.0062 |
| Our DFT code | r2scan+rvv10 (spin) | 500 | Ca12Sc8P16O64 | 12.652 | 4 | −87626.40844 | 5.0977 9.7047 | 0.264 | 0.0062 |
| Our DFT code | r2scan+rvv10 | 500 | Ca12Sc8P16O64 | 12.652 | 4 | −87626.46458 | 4.9022 9.4865 | 0.124 | 0.0052 |
| Our DFT code | r2scan+rvv10 (spin) | 500 | Ca12Sc8P16O64 | 12.652 | 4 | −87626.46458 | 4.9022 9.4865 | 0.124 | 0.0052 |
| Our DFT code | r2scan+rvv10 | 500 | Ca12Sc8P16O64 | 12.652 | 4 | −87626.24852 | 5.0925 9.5992 | 0.132 | 0.0232 |
| Our DFT code | r2scan+rvv10 (spin) | 500 | Ca12Sc8P16O64 | 12.652 | 4 | −87626.24852 | 5.0925 9.5992 | 0.132 | 0.0232 |
| Our DFT code | r2scan+rvv10 | 500 | Ca6Sc4P8O32 | 12.652 | 20 | −43813.46349 | 4.7925 9.8071 | −0.000 | 0.0038 |
| Our DFT code | r2scan+rvv10 | 500 | Ca6Sc4P8O32 | 12.652 | 10 | −43813.46331 | 4.7976 9.8084 |  |  |
| Our DFT code | r2scan+rvv10 | 500 | Ca6Sc4P8O32 | 12.652 | 8 | −43813.46338 | 4.7984 9.8076 | −0.001 | 0.0038 |
| Our DFT code | r2scan+rvv10 | 500 | Ca12Sc8P16O64 | 12.652 | 10 | −87626.46481 | 4.9022 9.4863 | 0.125 | 0.0052 |
| Our DFT code | r2scan+rvv10 | 500 | Ca12Sc8P16O64 | 12.652 | 10 | −87626.40868 | 5.0978 9.7047 | 0.265 | 0.0062 |
| Our DFT code | r2scan+rvv10 | 500 | Ca12Sc8P16O64 | 12.652 | 4 | −87626.92661 | 4.7990 9.8078 | −0.002 | 0.0108 |
